# Phonons of PdCl2 in DFT: LiSn2Pd2Cl9

Calculated with VASP (r²SCAN+rVV10) and phonopy.

## The displacements

| Run | Atom | Displacement (Å) | Energy above the undisplaced cell (meV) | Restoring force over displacement (eV/Å²) | Electronic steps |
| --- | --- | --- | --- | --- | --- |
| 1 | Cl 1 | −0.0068 −0.0147 −0.0118 | 0.77 | 3.752 | 11 |
| 2 | Cl 1 | 0.0068 −0.0147 0.0118 | 1.75 | 8.573 | 9 |
| 3 | Cl 1 | −0.0200 0.0000 0.0000 | 1.80 | 8.796 | 11 |
| 4 | Pd 33 | −0.0068 −0.0147 −0.0118 | 3.25 | 16.184 | 10 |
| 5 | Pd 33 | 0.0068 −0.0147 0.0118 | 1.44 | 7.150 | 11 |
| 6 | Pd 33 | −0.0200 0.0000 0.0000 | 2.90 | 14.489 | 10 |
| 7 | Cl 1 | 0.0068 0.0147 0.0118 | 0.75 | 3.772 | 11 |
| 8 | Cl 1 | −0.0068 0.0147 −0.0118 | 1.82 | 9.207 | 11 |
| 9 | Cl 1 | 0.0200 0.0000 −0.0000 | 1.65 | 8.360 | 11 |
| 10 | Pd 33 | 0.0068 0.0147 0.0118 | 3.25 | 16.186 | 10 |
| 11 | Pd 33 | −0.0068 0.0147 −0.0118 | 1.44 | 7.146 | 11 |
| 12 | Pd 33 | 0.0200 0.0000 −0.0000 | 2.90 | 14.487 | 10 |

## The run that the report quotes

```
DAV:   4    -0.554365734590E+03    0.47507E-03   -0.11534E-02  7552   0.107E+00    0.162E-01
DAV:   5    -0.554365713764E+03    0.20826E-04   -0.19944E-03  7128   0.354E-01    0.120E-01
DAV:   6    -0.554365759641E+03   -0.45877E-04   -0.42442E-04  8080   0.909E-02    0.816E-02
DAV:   7    -0.554365792617E+03   -0.32976E-04   -0.88674E-05  8000   0.668E-02    0.218E-02
DAV:   8    -0.554365786877E+03    0.57401E-05   -0.15122E-05  6640   0.359E-02    0.873E-03
DAV:   9    -0.554365784892E+03    0.19854E-05   -0.28497E-06  3448   0.124E-02    0.445E-03
DAV:  10    -0.554365784483E+03    0.40849E-06   -0.19850E-06  3016   0.101E-02
   1 F= -.55436578E+03 E0= -.55436578E+03  d E =-.170745E-11
```

```
  FREE ENERGIE OF THE ION-ELECTRON SYSTEM (eV)
  ---------------------------------------------------
  free  energy   TOTEN  =      -554.36578448 eV

  energy  without entropy=     -554.36578448  energy(sigma->0) =     -554.36578448
 POSITION                                       TOTAL-FORCE (eV/Angst)
 -----------------------------------------------------------------------------------
     -0.97152     -2.90839     -1.13628         0.003957      0.001825     -0.001154
     -0.97152     -6.74477     -1.13628         0.004756      0.001062      0.000515
     -0.97152    -10.58115     -1.13628         0.004159      0.000906     -0.000785
      2.57308     -6.74477      5.00167        -0.093836     -0.036267      0.036960
     -6.48517     -2.90839     -1.12933         0.004610      0.000697     -0.000904
     -6.48517     -6.74477     -1.12933         0.004065      0.001622     -0.000024
     -6.48517    -10.58115     -1.12933         0.003067      0.000237     -0.000986
     -2.94056     -6.74477      5.00861         0.004943      0.001142      0.000538
     -0.01300     -8.66296      4.20872        -0.060045     -0.021907     -0.035805
     -3.55760     -4.82658     -1.92922        -0.004347      0.001400      0.000968
     -3.55760     -8.66296     -1.92922        -0.004795      0.000080      0.000415
     -3.55760    -12.49935     -1.92922        -0.003629      0.000695      0.001233
     -5.52664     -8.66296      4.21567        -0.004751      0.000094      0.000281
     -9.07124     -4.82658     -1.92228        -0.006814      0.000782     -0.000168
     -9.07124     -8.66296     -1.92228        -0.005767      0.000179     -0.000213
     -9.07124    -12.49935     -1.92228        -0.004075      0.001318      0.001163
    -10.05577     -8.60077      1.15017        -0.005884     -0.000412     -0.000622
    -10.05577    -12.43715      1.15017        -0.003886     -0.000614      0.000932
    -13.60037     -8.60077     -4.98778        -0.004717     -0.000803     -0.000435
    -10.05577     -4.76438      1.15017        -0.005363     -0.001187      0.000873
     -4.54212     -8.60077      1.14322        -0.005005     -0.000883     -0.000411
     -4.54212    -12.43715      1.14322        -0.004484      0.000477      0.000723
     -8.08672     -8.60077     -4.99472        -0.110359     -0.043002      0.041089
     -4.54212     -4.76438      1.14322        -0.004347     -0.000309      0.000867
     -7.46969    -10.51896      1.94311         0.002011     -0.001508     -0.002022
    -11.01429     -6.68257     -4.19483         0.004875      0.000053     -0.000359
     -7.46969     -2.84619      1.94311         0.005035     -0.001048     -0.000775
     -7.46969     -6.68257      1.94311         0.003701      0.000295     -0.000447
     -1.95604    -10.51896      1.93617         0.004620     -0.000989     -0.001007
     -5.50065     -6.68257     -4.20178        -0.049700     -0.020821     -0.034688
     -1.95604     -2.84619      1.93617         0.005172     -0.001598     -0.000671
     -1.95604     -6.68257      1.93617         0.004891     -0.000001     -0.000368
     -2.77682      0.00000      0.00350         0.289738      0.115657     -0.026869
     -2.75682     -3.83638      0.00347         0.000484     -0.001015     -0.000375
     -2.75682     -7.67277      0.00347         0.000028     -0.000365     -0.000284
     -2.75682    -11.50915      0.00347         0.000756     -0.000885     -0.000255
     -8.27047      0.00000      0.01042        -0.001135     -0.000521      0.000235
     -8.27047     -3.83638      0.01042         0.000421     -0.000261      0.000168
     -8.27047     -7.67277      0.01042         0.000203      0.001705      0.000696
     -8.27047    -11.50915      0.01042         0.000148     -0.000403      0.000072
      1.77230     -9.59096      3.06897         0.007996      0.001545      0.012506
     -1.77230     -5.75458     -3.06897        -0.000207      0.000285     -0.000155
     -1.77230     -9.59096     -3.06897        -0.000034      0.000342     -0.000141
      1.77230     -5.75458      3.06897         0.007917      0.000016     -0.001016
     -3.74134     -9.59096      3.07592         0.000026      0.000198      0.000102
     -7.28594     -5.75458     -3.06203         0.007886      0.001575      0.012071
     -7.28594     -9.59096     -3.06203         0.007895      0.000240     -0.001052
     -3.74134     -5.75458      3.07592        -0.000179      0.000375     -0.000414
 -----------------------------------------------------------------------------------
    total drift:                               -0.000301      0.000044     -0.000145
```

## Frequencies at the wave vectors that the supercell holds, in THz

(−0.250, 0.500, 0.000): 1.27 1.46 1.56 2.11 3.12 3.40 4.26 4.80 4.96 5.32 7.01 8.29 8.41 9.11 9.73 10.01 10.15 10.20

(0.000, 0.500, 0.500): 1.46 1.46 2.22 2.22 3.90 3.90 4.02 4.02 4.24 4.24 8.32 8.32 8.60 8.60 9.62 9.62 10.12 10.12

(−0.250, 0.000, 0.500): 1.76 1.76 2.50 2.50 3.57 3.57 4.08 4.08 4.87 4.87 7.85 7.85 8.90 8.90 9.59 9.59 10.24 10.24

(0.500, 0.000, 0.000): 2.08 2.08 2.45 2.45 3.03 3.03 4.15 4.15 5.14 5.14 7.65 7.65 9.04 9.04 9.73 9.73 10.21 10.21

(0.500, 0.500, 0.500): 2.18 2.18 2.73 2.73 3.50 3.50 4.02 4.02 5.18 5.18 7.61 7.61 9.21 9.21 9.23 9.23 10.41 10.41
